# Powder patterns and thermal motion: Na15TaVSbO15, polymorph S9

DFT here is VASP in r²SCAN+rVV10.

The nominal charges in Na15TaVSbO15 are Na +1, Ta +5, V +5, Sb +5 and O -2.

Conventional cell of polymorph S9 at 300 K, from DFT's static cell and the learned potential's expansion by zero-point and thermal motion together
| Space group | a (Å) | b | c | α (°) | β | γ |
| --- | --- | --- | --- | --- | --- | --- |
| Cm | 10.579 | 9.748 | 9.487 | 90.0 | 115.1 | 90.0 |

Its highest X-ray peaks from 2θ = 3.1° to 70°, simulated for a wavelength of 1.5406 Å and lines 0.12° wide, each given by the reflection that adds the most at its top, and how far the learned potential's own cell would shift that
| h k l | d (Å) | 2θ (°) | Peak's height (highest = 100) | Shift in 2θ (°) |
| --- | --- | --- | --- | --- |
| 2 0 −1 | 5.233 | 16.93 | 66 | −0.08 |
| 1 1 1 | 4.698 | 18.87 | 81 | −0.09 |
| 1 1 −2 | 4.264 | 20.82 | 74 | −0.17 |
| 1 3 −2 | 2.680 | 33.40 | 67 | −0.20 |
| 2 0 −4 | 2.371 | 37.92 | 46 | −0.36 |
| 3 3 0 | 2.277 | 39.54 | 100 | −0.15 |

Mean square displacements in S9 at 300 K, in the learned potential (Å²)
| O | Na | V | Sb | Ta |
| --- | --- | --- | --- | --- |
| 0.0092 | 0.0122 | 0.0066 | 0.0047 | 0.0049 |

Limits and warnings
Texture, absorption, anomalous scattering and diffuse scattering are left out.
For Na in S9 44% of the rms force isn't harmonic at 600 K, so that element's motion is rough from there.
No separate long-range electric term is added to the phonons, so the splitting of longitudinal from transverse optical modes is missing at Γ and rough near it.
